# Phonons of AgCl in DFT: K2Na5Li19Cu4Ag2Cl32

Calculated with VASP (r²SCAN+rVV10) and phonopy.

## The displacements

| Run | Atom | Displacement (Å) | Energy above the undisplaced cell (meV) | Restoring force over displacement (eV/Å²) | Electronic steps |
| --- | --- | --- | --- | --- | --- |
| 1 | Cl 1 | −0.0053 −0.0107 −0.0160 | 0.56 | 2.830 | 10 |
| 2 | Ag 21 | −0.0053 −0.0107 −0.0160 | 0.46 | 2.325 | 10 |
| 3 | Cl 1 | 0.0053 0.0107 0.0160 | 0.56 | 2.829 | 10 |
| 4 | Ag 21 | 0.0053 0.0107 0.0160 | 0.46 | 2.319 | 11 |

## The run that the report quotes

```
DAV:   4    -0.516616065194E+03    0.20978E-02   -0.36585E-02  6840   0.135E+00    0.308E-01
DAV:   5    -0.516615292176E+03    0.77302E-03   -0.63329E-03  7616   0.491E-01    0.794E-02
DAV:   6    -0.516615278189E+03    0.13987E-04   -0.57926E-04  8376   0.927E-02    0.388E-02
DAV:   7    -0.516615321975E+03   -0.43786E-04   -0.14021E-04  6544   0.426E-02    0.196E-02
DAV:   8    -0.516615312463E+03    0.95125E-05   -0.20067E-05  6448   0.282E-02    0.101E-02
DAV:   9    -0.516615316206E+03   -0.37436E-05   -0.13294E-06  3008   0.483E-03    0.415E-03
DAV:  10    -0.516615316998E+03   -0.79197E-06   -0.10450E-06  2728   0.483E-03
   1 F= -.51661532E+03 E0= -.51661532E+03  d E =-.404963E-34
```

```
  FREE ENERGIE OF THE ION-ELECTRON SYSTEM (eV)
  ---------------------------------------------------
  free  energy   TOTEN  =      -516.61531700 eV

  energy  without entropy=     -516.61531700  energy(sigma->0) =     -516.61531700
 POSITION                                       TOTAL-FORCE (eV/Angst)
 -----------------------------------------------------------------------------------
     -0.00535     -0.01069     -0.01604         0.015185      0.029928      0.045574
     -2.75154    -13.75771     -5.50308        -0.000148     -0.008740     -0.007726
     -2.75154    -11.00616     -2.75154        -0.007638      0.000061     -0.006178
     -2.75154     -8.25462     -0.00000         0.003577     -0.000177      0.000745
     -5.50308    -11.00616     -5.50308         0.000620      0.000117      0.000457
     -5.50308     -8.25462     -2.75154        -0.000215      0.000050     -0.000594
     -0.00000     -5.50308     -5.50308        -0.007427      0.000013     -0.006140
      0.00000     -2.75154     -2.75154        -0.000092     -0.009025     -0.007972
      2.75154     -5.50308     -2.75154         0.000652      0.000121      0.000475
      0.00000     -8.25462     -8.25462         0.003589     -0.000104      0.000734
      0.00000    -13.75771     -8.25462        -0.005417     -0.003871      0.001182
     -0.00000    -11.00616     -5.50308        -0.000195      0.000174      0.000818
      0.00000     -8.25462     -2.75154         0.000408      0.004860      0.001128
      0.00000     -5.50308     -0.00000         0.000539      0.001757      0.001492
     -2.75154     -8.25462     -5.50308         0.000417      0.004856      0.001126
     -2.75154     -5.50308     -2.75154        -0.000239      0.000135      0.000700
     -5.50308     -5.50308     -0.00000         0.005254      0.000070     -0.000776
      2.75154    -11.00616     -8.25462         0.005158      0.000057     -0.000826
      2.75154     -8.25462     -5.50308        -0.000227      0.000049     -0.000592
     -2.75154     -2.75154     -0.00000        -0.005470     -0.003861      0.001225
     -8.25462     -8.25462     -2.75154         0.001325      0.000756      0.002208
      0.00000    -11.00616     -2.75154         0.000405      0.000438     -0.017416
     -0.00000     -8.25462     -0.00000         0.000031     -0.010760      0.000508
     -2.75154    -11.00616     -5.50308        -0.000008      0.000812      0.000938
     -2.75154     -8.25462     -2.75154         0.000171     -0.000628      0.000017
     -2.75154     -5.50308     -0.00000        -0.000745      0.001026     -0.000142
     -5.50308     -8.25462     -0.00000        -0.001409      0.000605      0.000226
     -8.25462    -11.00616     -5.50308        -0.005564      0.000269      0.000489
      2.75154     -8.25462     -8.25462        -0.001497      0.000592      0.000127
      2.75154     -5.50308     -5.50308         0.002017      0.000076      0.000099
     -5.50308     -5.50308     -2.75154         0.000154      0.000054      0.001055
      2.75154     -8.25462     -2.75154         0.000664     -0.000449     -0.000662
      0.00000    -11.00616     -8.25462        -0.000670      0.000855     -0.000131
     -0.00000     -8.25462     -5.50308         0.000353     -0.000689     -0.000019
      0.00000     -5.50308     -2.75154        -0.000107      0.000997      0.000950
      0.00000     -2.75154     -0.00000         0.000141     -0.011445      0.000586
     -5.50308     -8.25462     -5.50308         0.000682     -0.000508     -0.000544
      5.50308     -8.25462     -5.50308         0.001112      0.000838      0.002066
      5.50308     -5.50308     -2.75154        -0.005686      0.000435      0.000567
     -2.75154     -5.50308     -5.50308         0.000299      0.000256     -0.015774
 -----------------------------------------------------------------------------------
    total drift:                               -0.000206     -0.000810     -0.000189
```

## Frequencies at the wave vectors that the supercell holds, in THz

(−0.100, 0.200, 0.300): 0.81 1.36 2.48 3.90 4.65 5.49

(0.500, 0.000, 0.500): 0.86 0.86 1.47 4.86 4.86 5.92

(0.200, −0.400, 0.400): 1.11 1.62 2.29 4.02 5.18 5.59

(0.250, −0.500, −0.250): 1.22 1.22 2.38 4.35 5.43 5.43

(−0.050, 0.100, −0.350): 1.27 2.00 2.43 2.87 3.95 5.89

Further known sources of error: the phonons' missing dipole–dipole term.
